# Inelastic neutron scattering: HfMo3F22, polymorph F1

The nominal charges in HfMo3F22 are Hf +4, Mo +6 and F -1.

Inelastic neutron scattering of polymorph F1: peaks of a powder's coherent one-phonon spectrum at 20 K, from the learned potential's phonons, averaged over Q from 2 to 10 1/Å
Polymorph F1's values are those of ordering F1-1 (P1, 52 atoms) alone. It stands for 100% of the weight at 300 K, which is its own and that of any other orderings that weren't calculated and are assigned to it. It is periodic, so disorder among the sites isn't included.
A peak is a bin, 1.30 meV wide, that stands over three combined standard errors above the dip between it and any higher one. The search starts after the first bin that lies wholly above 0.1 THz, and at most the ten highest are listed.
| Energy (meV) | THz | S (fm² per meV and atom) | Standard error of S over ten batches of directions |
| --- | --- | --- | --- |
| 5.8 | 1.41 | 0.4621 | ±0.0093 |
| 17.5 | 4.23 | 0.2389 | ±0.0034 |
| 21.4 | 5.17 | 0.0252 | ±0.0006 |
| 24.0 | 5.80 | 0.0202 | ±0.0005 |
| 33.1 | 7.99 | 0.0770 | ±0.0022 |
| 39.5 | 9.56 | 0.1318 | ±0.0018 |
| 43.4 | 10.50 | 0.0090 | ±0.0003 |
| 81.0 | 19.59 | 0.0502 | ±0.0003 |
| 88.8 | 21.47 | 0.0222 | ±0.0003 |
| 92.7 | 22.41 | 0.0344 | ±0.0005 |

Limits and warnings
The bars cover the sampling alone. Incoherent scattering, absorption, scattering by several phonons and the modes' widths are left out, as is which Q and E an instrument can reach.
With the force constants interpolated between the supercell's own wave vectors, F1 has imaginary modes down to 0.75i THz, which are left out of any sum that meets them. At q = (−1/17, −7/17, −2/17) in the conventional cell's reciprocal axes, interpolation gives 0.75i THz, and a supercell that holds that wave vector gives 0.37 THz. So that mode is an artefact of the interpolation. False softness tends to overstate the atoms' thermal motion, and makes other values that hang on the lowest modes less sure.
In F1 47% of the rms force at 300 K isn't harmonic, so its values at that temperature and above are rough.
No separate long-range electric term is added to the phonons, so the splitting of longitudinal from transverse optical modes is missing at Γ and rough near it.

Wall time and hardware
The phonons, the pair distributions and the neutron spectra together, in the learned potential, for F1 (52 atoms in the cell): 97 s on one H100 and 20 CPU cores, both shared with up to five other calculations.
